# A swap for F1-1: Na4Li4In5Cu5P6

Its self-consistent runs, the preliminary ones and those for corrections included. Energies and band edges depend on the cutoff and k-points, and different programs and functionals share no zero
| Program | Functional | Cutoff (eV) | Cell | Å³/atom | k-points | Energy (eV) | Pressure (GPa) | Largest force (eV/Å) |
| --- | --- | --- | --- | --- | --- | --- | --- | --- |
| Our DFT code | r2scan+rvv10 | 500 | Na8Li8Cu10In10P12 | 17.961 | 8 | −145069.29233 | 0.027 | 0.0350 |
| Our DFT code | r2scan+rvv10 | 500 | Na8Li8Cu10In10P12 | 17.947 | 21 | −145069.46231 | −0.001 | 0.0052 |
| Our DFT code | r2scan+rvv10 | 500 | Na8Li8Cu10In10P12 | 17.947 | 35 | −145069.41674 | 0.005 | 0.0635 |
| Our DFT code | r2scan+rvv10 | 500 | Na16Li16Cu20In20P24 | 17.947 | 6 | −290139.16166 | −0.046 | 0.0164 |
| Our DFT code | r2scan+rvv10 (spin) | 500 | Na16Li16Cu20In20P24 | 17.947 | 6 | −290139.16166 | −0.046 | 0.0164 |
| Our DFT code | r2scan+rvv10 | 500 | Na16Li16Cu20In20P24 | 17.947 | 6 | −290138.82200 | −0.081 | 0.0083 |
| Our DFT code | r2scan+rvv10 (spin) | 500 | Na16Li16Cu20In20P24 | 17.947 | 6 | −290138.82200 | −0.081 | 0.0082 |
| Our DFT code | r2scan+rvv10 (spin) | 500 | Na16Li16Cu20In20P24 | 17.947 | 6 | −290138.82200 | −0.081 | 0.0083 |
| Our DFT code | r2scan+rvv10 | 500 | Na16Li16Cu20In20P24 | 17.947 | 6 | −290138.94917 | 0.090 | 0.0112 |
| Our DFT code | r2scan+rvv10 (spin) | 500 | Na16Li16Cu20In20P24 | 17.947 | 6 | −290138.94917 | 0.090 | 0.0112 |
| Our DFT code | r2scan+rvv10 | 500 | Na8Li8Cu10In10P12 | 17.947 | 56 | −145069.45100 | −0.001 | 0.0914 |
| Our DFT code | r2scan+rvv10 | 500 | Na8Li8Cu10In10P12 | 17.947 | 21 | −145069.46239 |  |  |
| Our DFT code | r2scan+rvv10 | 500 | Na8Li8Cu10In10P12 | 17.947 | 10 | −145069.48736 | −0.005 | 0.1617 |
| Our DFT code | r2scan+rvv10 | 500 | Na16Li16Cu20In20P24 | 17.947 | 30 | −290139.07202 | −0.038 | 0.0577 |
| Our DFT code | r2scan+rvv10 | 500 | Na16Li16Cu20In20P24 | 17.947 | 6 | −290139.01075 | 0.016 | 0.0146 |
| Our DFT code | r2scan+rvv10 | 500 | Na16Li16Cu20In20P24 | 17.947 | 30 | −290138.90569 | 0.022 | 0.0642 |
| Our DFT code | r2scan+rvv10 | 500 | Na16Cu20Li16In20P24 | 17.947 | 6 | −290137.49591 | 0.156 | 0.0103 |
| Our DFT code | r2scan+rvv10 (spin) | 500 | Na16Cu20Li16In20P24 | 17.947 | 6 | −290137.49591 | 0.156 | 0.0103 |
| Our DFT code | r2scan+rvv10 | 500 | Na16Cu20Li16In20P24 | 17.947 | 6 | −290136.60682 | 0.153 | 0.0197 |
| Our DFT code | r2scan+rvv10 (spin) | 500 | Na16Cu20Li16In20P24 | 17.947 | 6 | −290136.60682 | 0.153 | 0.0197 |
| Our DFT code | r2scan+rvv10 | 500 | Na16Cu20Li16In20P24 | 17.947 | 6 | −290137.06190 | 0.402 | 0.0095 |
| Our DFT code | r2scan+rvv10 (spin) | 500 | Na16Cu20Li16In20P24 | 17.947 | 6 | −290137.06190 | 0.402 | 0.0095 |
| Our DFT code | r2scan+rvv10 | 500 | Na16Cu20Li16In20P24 | 17.947 | 30 | −290137.39968 | 0.162 | 0.0629 |
| Our DFT code | r2scan+rvv10 | 500 | Na16Li16Cu20In20P24 | 17.947 | 6 | −290139.01033 | 0.015 | 0.0140 |
| Our DFT code | r2scan+rvv10 | 500 | Na16Li16Cu20In20P24 | 17.947 | 30 | −290138.90614 | 0.021 | 0.0601 |
